# Excerpts of the magnetic runs: Rb3Er2Cl3O12 (part 3 of 4)

These runs are our DFT code's, and start from VASP's structure. Unless another functional is named they are based on r²SCAN, with a Hubbard U where the polymorph has one.

The nominal charges in Rb3Er2Cl3O12 are Rb +1, Er +3, Cl +5 and O -2.

Our DFT code, the run with spin–orbit coupling, polymorph S18. Fully relativistic potentials give this energy a zero of its own.
  R²SCAN+U gives a shell that isn't half full too little orbital moment, in an f shell by several times, so its orbital and total
  moments here are unreliable
Magnetization: |M| = 0.0061 μB,  M = (+0.0059, -0.0015, -0.0002) μB
E sigma→0 (E₀):  -176191.793141 eV
--- Hubbard shell moments (per corrected site; Tr N in electrons; μ in μ_B) ---
  shell 0 (Er): Tr N=10.9994  μ_S=(+2.9020, -0.0002, +0.0001)  μ_L=(+0.9764, -0.0027, +0.0019)  μ=(+3.8783, -0.0029, +0.0020)
  shell 1 (Er): Tr N=10.9992  μ_S=(-2.9020, +0.0002, -0.0001)  μ_L=(-0.9763, +0.0029, -0.0019)  μ=(-3.8783, +0.0031, -0.0020)
  shell 2 (Er): Tr N=10.9999  μ_S=(+2.9014, -0.0003, +0.0002)  μ_L=(+0.9732, -0.0071, +0.0035)  μ=(+3.8746, -0.0074, +0.0037)
  shell 3 (Er): Tr N=10.9991  μ_S=(-2.9020, -0.0002, +0.0002)  μ_L=(-0.9737, -0.0046, +0.0042)  μ=(-3.8757, -0.0048, +0.0044)
  shell 4 (Er): Tr N=10.9993  μ_S=(+2.9020, -0.0002, +0.0001)  μ_L=(+0.9765, -0.0026, +0.0019)  μ=(+3.8786, -0.0027, +0.0020)
  (the other shells' lines are left out)

Our DFT code, high-frequency dielectric response in HSE06, polymorph S18
The run left the spins that it started with, so it sets no share of exact exchange, and the final method is HSE06+D4.

On the structure relaxed in HSE06+D4, polymorph S18 (80 atoms, P1, 21.881 Å³ an atom). The gaps are between the points of a coarse k-mesh, and so are upper limits
method and order          E (eV)         gap (eV)  net moment (μB)  moments (μB)
HSE06+D4, lowest order    -176122.95888  1.822     -4.0             O |m| 0.00 to 0.56 Er +2.96,-2.96,+2.96,-2.96,+2.96,-2.96,+2.96,-2.96
HSE06+D4, parallel spins  -176122.50984  1.58      38.0             O |m| 0.00 to 0.56 Er +2.96,+2.96,+2.96,+2.96,+2.96,+2.96,+2.96,+2.96
runs in which some moments turned over or changed size, to under a third, and which so ended in another state than they started in: that relaxation; the first row; the second row
runs in which an O₂ molecule lost its spin, a fault of convergence that leaves the energy too high and can make the gap far too small: the second row
before its relaxations r²SCAN+U gave this order next to no gap, so these gaps come from the relaxations, from the exact exchange or from the coarse mesh

The lowest order's own cell after that relaxation, and its moments over 0.3 μB, polymorph S18. Some moments turned over or were lost in that relaxation, so this is no longer the lowest order
a =  -6.2587  -0.0265  -0.0482  (Å; length 6.259)
b =  -0.1892  12.5797  -0.0374  (Å; length 12.581)
c =   2.9164  -4.5194 -22.1960  (Å; length 22.838)
element  fractional position   moment (μB)
O        0.4998 0.9876 0.3834  +0.55
O        0.5838 0.0115 0.3437  +0.56
O        0.7842 0.7282 0.4554  -0.56
O        0.7251 0.0466 0.5299  +0.56
O        0.1204 0.9326 0.2682  -0.55
O        0.1246 0.9402 0.4629  -0.56
O        0.6135 0.9703 0.5291  +0.55
O        0.6049 0.6838 0.2678  +0.56
O        0.1897 0.7114 0.3784  +0.55
O        0.0761 0.7414 0.3394  +0.56
O        0.0417 0.9782 0.4222  -0.55
O        0.3462 0.2546 0.5285  +0.55
O        0.4949 0.7618 0.2694  +0.55
O        0.6857 0.7678 0.4174  -0.55
O        0.2170 0.1857 0.5280  +0.56
O        0.9754 0.9946 0.2712  -0.55
Er       0.6553 0.7552 0.0103  +2.96
Er       0.1823 0.2605 0.9402  -2.96
Er       0.2167 0.5108 0.0115  +2.96
Er       0.6192 0.0052 0.9388  -2.96
O        0.4917 0.4977 0.3863  -0.55
O        0.6004 0.5044 0.3477  -0.56
O        0.7697 0.2234 0.4501  +0.56
O        0.7206 0.5461 0.5301  -0.56
O        0.1233 0.4466 0.2696  -0.55
O        0.1257 0.4373 0.4653  +0.55
O        0.6165 0.4674 0.5298  -0.55
O        0.6101 0.1886 0.2666  -0.56
O        0.1827 0.2077 0.3754  -0.55
O        0.0781 0.2480 0.3387  -0.56
O        0.0458 0.4790 0.4257  +0.56
O        0.3480 0.7578 0.5288  -0.55
O        0.4921 0.2636 0.2682  -0.55
O        0.6805 0.2745 0.4160  +0.55
O        0.2302 0.6838 0.5279  -0.56
O        0.9680 0.5017 0.2677  -0.56
Er       0.6555 0.2552 0.0103  +2.96
Er       0.1822 0.7605 0.9402  -2.96
Er       0.2168 0.0108 0.0116  +2.96
Er       0.6191 0.5052 0.9388  -2.96

Our DFT code, HSE06+D4, polymorph S18: the lowest order once more, with slower mixing and whole bands filled, since none of the final hybrid runs ended in it. It is on the structure that r²SCAN+U+D4 relaxed, at 500 eV and on a 2×1×1 k-mesh
It didn't reach self-consistency.
the r²SCAN+U+D4 relaxation, whose moments this run starts from, had already left that order, so this isn't a run of the lowest order itself

Starting structure, polymorph S4, as r²SCAN+rVV10 relaxed it
atoms  volume (Å³ an atom)
40     19.623

Our DFT code, linear response in r²SCAN+U, polymorph S4, in a first state, with U in = Er 4.0 eV, cell repeated 2×1×1
Crystal: 80 atoms, lattice volume = 1569.805 Å³
Er (atom 36 and its equivalents): n₀ = 10.9983, χ₀ = -0.0140 eV⁻¹, χ = -0.0138 eV⁻¹, U = 0.610 eV
Er (atom 37 and its equivalents): n₀ = 10.9982, χ₀ = -0.0139 eV⁻¹, χ = -0.0138 eV⁻¹, U = 0.607 eV
Er (atom 38 and its equivalents): n₀ = 10.9982, χ₀ = -0.0139 eV⁻¹, χ = -0.0138 eV⁻¹, U = 0.609 eV
Er (atom 39 and its equivalents): n₀ = 10.9984, χ₀ = -0.0140 eV⁻¹, χ = -0.0139 eV⁻¹, U = 0.618 eV

Our DFT code, linear response in r²SCAN+U, polymorph S4, in the lowest state of the search below, with U in = Er 4.0 eV, cell repeated 2×1×1
Crystal: 80 atoms, lattice volume = 1569.805 Å³
Er (atom 36 and its equivalents): n₀ = 10.9986, χ₀ = -0.0141 eV⁻¹, χ = -0.0140 eV⁻¹, U = 0.591 eV
Er (atom 37 and its equivalents): n₀ = 10.9983, χ₀ = -0.0141 eV⁻¹, χ = -0.0140 eV⁻¹, U = 0.595 eV
Er (atom 38 and its equivalents): n₀ = 10.9984, χ₀ = -0.0140 eV⁻¹, χ = -0.0139 eV⁻¹, U = 0.592 eV
Er (atom 39 and its equivalents): n₀ = 10.9977, χ₀ = -0.0139 eV⁻¹, χ = -0.0138 eV⁻¹, U = 0.594 eV

U by element, polymorph S4. The U used comes from the state before the last search, as the mean over that element's sites, and the last column is how far it moves when recalculated in that search's lowest state
element  U used (eV)  from                           change (eV)
Er       4.0          not calculated: a trial value  no usable value

Occupation-matrix control in r²SCAN+U, polymorph S4, Er with 11 electrons: 62 of 63 starts converged (its two orbital bases give 63 distinct high-spin fillings), and the lowest 10 are listed.
  
start                                                                        above lowest (eV an ion)  gap (eV)  moments (μB)
↑ z3 xz2 yz2 z(x2-y2) xyz x(x2-3y2) y(3x2-y2), ↓ z3 xz2 yz2 x(x2-3y2)        0.0000                    0.14      O |m| 0.00 to 0.58 Er |m| 2.96 to 2.96
↑ x3 y3 z3 x(y2-z2) y(z2-x2) z(x2-y2) xyz, ↓ y3 z3 x(y2-z2) y(z2-x2)         0.0014                    0.13      O |m| 0.00 to 0.58 Er |m| 2.96 to 2.96
↑ z3 xz2 yz2 z(x2-y2) xyz x(x2-3y2) y(3x2-y2), ↓ xz2 z(x2-y2) xyz y(3x2-y2)  0.0039                    0.12      O |m| 0.00 to 0.58 Er |m| 2.96 to 2.96
↑ z3 xz2 yz2 z(x2-y2) xyz x(x2-3y2) y(3x2-y2), ↓ z3 z(x2-y2) xyz y(3x2-y2)   0.0087                    0.10      O |m| 0.00 to 0.58 Er |m| 2.96 to 2.96
↑ z3 xz2 yz2 z(x2-y2) xyz x(x2-3y2) y(3x2-y2), ↓ xz2 yz2 xyz x(x2-3y2)       0.0107                    0.12      O |m| 0.00 to 0.58 Er |m| 2.96 to 2.96
↑ x3 y3 z3 x(y2-z2) y(z2-x2) z(x2-y2) xyz, ↓ y3 z3 z(x2-y2) xyz              0.0116                    0.09      O |m| 0.00 to 0.58 Er |m| 2.96 to 2.96
↑ x3 y3 z3 x(y2-z2) y(z2-x2) z(x2-y2) xyz, ↓ x(y2-z2) y(z2-x2) z(x2-y2) xyz  0.0120                    0.10      O |m| 0.00 to 0.58 Er |m| 2.96 to 2.96
↑ x3 y3 z3 x(y2-z2) y(z2-x2) z(x2-y2) xyz, ↓ x3 y3 z3 z(x2-y2)               0.0121                    0.10      O |m| 0.00 to 0.58 Er |m| 2.96 to 2.96
↑ x3 y3 z3 x(y2-z2) y(z2-x2) z(x2-y2) xyz, ↓ x3 y3 y(z2-x2) xyz              0.0130                    0.10      O |m| 0.00 to 0.58 Er |m| 2.96 to 2.96
↑ x3 y3 z3 x(y2-z2) y(z2-x2) z(x2-y2) xyz, ↓ x3 x(y2-z2) y(z2-x2) xyz        0.0137                    0.07      O |m| 0.00 to 0.58 Er |m| 2.96 to 2.96

The routes to the ground state at that U, polymorph S4. Each is named for its start, which the run is free to leave. The fillings tried have the nominal charge's count of electrons, or one within an electron of it. Where none of them beat the state that the search began with, an element's lowest filling is that state's
route                          E (eV)         gap (eV)  moments (μB)
lowest of all                  -88211.37543   0.137     O |m| 0.00 to 0.58 Er +2.96,-2.96,+2.96,-2.96
each element's lowest filling  -88211.31136   0.073     O |m| 0.00 to 0.58 Er +2.96,+2.96,+2.96,+2.96
Our code's search              -88209.42925   0.08      O |m| 0.00 to 0.57 Er +2.96,-2.96,+2.96,-2.96
U-ramping                      not converged            none

Unlike fillings after relaxation of the cell and atoms in r²SCAN+U+D4, polymorph S4. The spin orders are calculated on filling 2
state      atoms  volume (Å³ an atom)  space group  E (eV)        gap (eV)  moments (μB)
filling 1  40     20.042               P1           -88212.94227  0.014     O |m| 0.00 to 0.58 Er +2.96,+2.96,+2.96,+2.96
filling 2  40     20.077               P1           -88213.41081  0.201     O |m| 0.00 to 0.58 Er +2.96,+2.96,+2.96,-2.96

The same in HSE06+D4, polymorph S4
state      E (eV)        gap (eV)  moments (μB)
filling 2  -88061.30873  1.502     O |m| 0.00 to 0.57 Er +2.96,+2.96,+2.96,-2.96
filling 1  -88060.8709   1.11      O |m| 0.00 to 0.57 Er +2.96,+2.96,+2.96,+2.96

The primitive cell to which the supercells and wavevectors below refer, and its spins, polymorph S4
a =   6.2700  -0.0411   0.0188  (Å; length 6.270)
b =  -0.0589   6.2914   0.0034  (Å; length 6.292)
c =  -1.5942  -2.0947  20.3541  (Å; length 20.524)
element  fractional position   moment (μB)
O        0.5329 0.4745 0.6720  +0.57
O        0.2948 0.1712 0.4971  -0.56
O        0.7220 0.4548 0.5411  -0.58
O        0.1752 0.7753 0.7050  +0.57
O        0.7168 0.9441 0.5175  -0.56
O        0.0412 0.2504 0.7067  +0.56
O        0.6294 0.0157 0.7260  -0.56
O        0.3125 0.6933 0.5592  +0.57
Er       0.9074 0.3023 0.0696  +2.96
Er       0.4561 0.3122 0.9892  +2.96
Er       0.8963 0.8270 0.9916  +2.96
Er       0.4683 0.7871 0.0667  -2.96


The order that is called the lowest from here on, polymorph S4
ududduduudud in 100/010/001
By total energy a primitive cell, a run in another supercell lies below it, because the two supercells' parallel starts differ by more than its lead over that run. That can come from their k-meshes, or from a parallel start trapped in a higher state, which would flatter its supercell's orders, so this order may not be the lowest.





No Monte Carlo for polymorph S4, as the fit doesn't determine the couplings: it misses an order that is left out by over two fifths of the rms energy
range of the orders' energies, a spin, over k_B (K): 617
a spin had nearly vanished in some of the runs, so this range can include the cost of losing it, and not only that of turning spins

The lowest order after its own relaxation in r²SCAN+U+D4, polymorph S4
state         atoms  volume (Å³ an atom)  space group  E (eV)        gap (eV)  moments (μB)
lowest order  40     20.037               P1           -88213.45208  0.195     O |m| 0.00 to 0.58 Er +2.96,-2.96,+2.96,-2.96



Our DFT code, the run with spin–orbit coupling, polymorph S4. Fully relativistic potentials give this energy a zero of its own.
  R²SCAN+U gives a shell that isn't half full too little orbital moment, in an f shell by several times, so its orbital and total
  moments here are unreliable
Magnetization: |M| = 11.9011 μB,  M = (-11.9011, -0.0001, +0.0002) μB
E sigma→0 (E₀):  -88095.984065 eV
--- Hubbard shell moments (per corrected site; Tr N in electrons; μ in μ_B) ---
  shell 0 (Er): Tr N=10.9993  μ_S=(+2.9018, -0.0003, -0.0002)  μ_L=(+0.9744, -0.0074, -0.0032)  μ=(+3.8761, -0.0077, -0.0034)
  shell 1 (Er): Tr N=10.9993  μ_S=(-2.9020, +0.0003, +0.0002)  μ_L=(-0.9744, +0.0075, +0.0034)  μ=(-3.8764, +0.0079, +0.0036)
  shell 2 (Er): Tr N=10.9969  μ_S=(-2.9044, -0.0003, -0.0002)  μ_L=(-0.9792, -0.0066, -0.0024)  μ=(-3.8836, -0.0069, -0.0026)
  shell 3 (Er): Tr N=10.9992  μ_S=(-2.9022, +0.0001, +0.0002)  μ_L=(-0.9773, +0.0020, +0.0025)  μ=(-3.8794, +0.0021, +0.0026)

Our DFT code, high-frequency dielectric tensor by linear response in HSE06, polymorph S4, and the hybrid's share of exact exchange
  2.442    0.002    0.022
  0.002    2.396    0.015
  0.022    0.015    2.395
3 / trace = 3 / 7.233 = 0.415
Our DFT code warned that the k-mesh looks too coarse for this response.


The lowest order's own cell after that relaxation, and its moments over 0.3 μB, polymorph S4. Some moments turned over or were lost in that relaxation, so this is no longer the lowest order
a =   6.2287  -0.0220   0.0143  (Å; length 6.229)
b =  -0.0397   6.2517   0.0024  (Å; length 6.252)
c =  -1.6050  -2.0896  20.4293  (Å; length 20.599)
element  fractional position   moment (μB)
O        0.5075 0.4680 0.6763  -0.57
O        0.6129 0.4919 0.7262  -0.57
O        0.3009 0.1810 0.4960  +0.56
O        0.7176 0.4367 0.5374  -0.58
O        0.1220 0.7419 0.7044  +0.57
O        0.7112 0.9342 0.5215  +0.56
O        0.8890 0.4292 0.5174  -0.56
O        0.0642 0.2321 0.7100  -0.57
O        0.5968 0.9742 0.7273  +0.57
O        0.5384 0.9769 0.6716  +0.58
O        0.8995 0.9305 0.5250  +0.58
O        0.3120 0.6962 0.5540  -0.57
O        0.9789 0.2277 0.6570  -0.57
O        0.3104 0.1965 0.5531  +0.57
O        0.2985 0.6789 0.4968  -0.56
O        0.9826 0.7213 0.6624  +0.57
Er       0.9134 0.3060 0.0707  +2.98
Er       0.4596 0.3184 0.9911  -2.98
Er       0.9002 0.8302 0.9929  +2.98
Er       0.4728 0.7944 0.0686  -2.98

Our DFT code, HSE06+D4, polymorph S4: the lowest order once more, with slower mixing and whole bands filled, since none of the final hybrid runs ended in it. It is on the structure that r²SCAN+U+D4 relaxed, at 500 eV and on a 2×2×1 k-mesh
Crystal: 40 atoms, lattice volume = 801.486 Å³
Magnetization: 0.0000 μB (164.0000 up, 164.0000 down)
Absolute magnetization: 28.4163 μB (∫|ρ↑−ρ↓|, with the PAW one-centre terms)
E sigma→0 (E₀):  -88061.338425 eV
gap on that mesh (eV): 1.566
element  moment in r²SCAN+U (μB)  in HSE06 (μB)
O        +0.57                    +0.57
O        +0.56                    +0.56
O        -0.56                    -0.56
O        +0.58                    +0.57
O        -0.57                    -0.57
O        -0.55                    -0.55
O        +0.56                    +0.55
O        +0.56                    +0.56
O        -0.56                    -0.56
O        -0.57                    -0.57
O        -0.58                    -0.58
O        +0.57                    +0.57
O        +0.56                    +0.56
O        -0.57                    -0.57
O        +0.56                    +0.56
O        -0.56                    -0.56
Er       +2.96                    +2.96
Er       -2.96                    -2.96
Er       +2.96                    +2.96
Er       -2.96                    -2.96
this energy is below that of the earlier row "HSE06+D4, lowest order", so either that run had converged to an excited state, or this structure suits HSE06+D4 better than that row's does

Starting structure, polymorph S5, as r²SCAN+rVV10 relaxed it
atoms  volume (Å³ an atom)
40     19.784

Our DFT code, linear response in r²SCAN+U, polymorph S5, in a first state, with U in = Er 4.0 eV, cell repeated 2×1×1
Crystal: 80 atoms, lattice volume = 1582.704 Å³
The response gave no U.

Our DFT code, linear response in r²SCAN+U, polymorph S5, in the lowest state of the search below, with U in = Er 4.0 eV, cell repeated 2×1×1
Crystal: 80 atoms, lattice volume = 1582.704 Å³
The response gave no U.

U by element, polymorph S5. The U used comes from the state before the last search, as the mean over that element's sites, and the last column is how far it moves when recalculated in that search's lowest state
element  U used (eV)  from                           change (eV)
Er       4.0          not calculated: a trial value  no usable value

Occupation-matrix control in r²SCAN+U, polymorph S5, Er with 11 electrons: 62 of 63 starts converged (its two orbital bases give 63 distinct high-spin fillings), and the lowest 10 are listed.
  
start                                                                        above lowest (eV an ion)  gap (eV)  moments (μB)
↑ x3 y3 z3 x(y2-z2) y(z2-x2) z(x2-y2) xyz, ↓ x3 y3 x(y2-z2) y(z2-x2)         0.0000                    0.09      O |m| 0.00 to 0.57 Er |m| 2.96 to 2.96
↑ x3 y3 z3 x(y2-z2) y(z2-x2) z(x2-y2) xyz, ↓ z3 x(y2-z2) y(z2-x2) xyz        0.0047                    0.07      O |m| 0.00 to 0.58 Er |m| 2.96 to 2.96
↑ z3 xz2 yz2 z(x2-y2) xyz x(x2-3y2) y(3x2-y2), ↓ z3 xz2 x(x2-3y2) y(3x2-y2)  0.0049                    0.07      O |m| 0.00 to 0.58 Er |m| 2.96 to 2.96
↑ z3 xz2 yz2 z(x2-y2) xyz x(x2-3y2) y(3x2-y2), ↓ xz2 z(x2-y2) xyz y(3x2-y2)  0.0073                    0.07      O |m| 0.00 to 0.58 Er |m| 2.96 to 2.96
↑ x3 y3 z3 x(y2-z2) y(z2-x2) z(x2-y2) xyz, ↓ x3 y3 z3 xyz                    0.0081                    0.07      O |m| 0.00 to 0.58 Er |m| 2.96 to 2.96
↑ x3 y3 z3 x(y2-z2) y(z2-x2) z(x2-y2) xyz, ↓ x3 x(y2-z2) y(z2-x2) xyz        0.0084                    0.06      O |m| 0.00 to 0.58 Er |m| 2.96 to 2.96
↑ x3 y3 z3 x(y2-z2) y(z2-x2) z(x2-y2) xyz, ↓ y3 z3 x(y2-z2) y(z2-x2)         0.0087                    0.08      O |m| 0.00 to 0.58 Er |m| 2.96 to 2.96
↑ x3 y3 z3 x(y2-z2) y(z2-x2) z(x2-y2) xyz, ↓ x3 y3 y(z2-x2) z(x2-y2)         0.0093                    0.07      O |m| 0.00 to 0.58 Er |m| 2.96 to 2.96
↑ z3 xz2 yz2 z(x2-y2) xyz x(x2-3y2) y(3x2-y2), ↓ xz2 yz2 z(x2-y2) x(x2-3y2)  0.0102                    0.08      O |m| 0.00 to 0.58 Er |m| 2.96 to 2.96
↑ z3 xz2 yz2 z(x2-y2) xyz x(x2-3y2) y(3x2-y2), ↓ z3 z(x2-y2) xyz x(x2-3y2)   0.0115                    0.07      O |m| 0.00 to 0.58 Er |m| 2.96 to 2.96

The routes to the ground state at that U, polymorph S5. Each is named for its start, which the run is free to leave. The fillings tried have the nominal charge's count of electrons, or one within an electron of it. Where none of them beat the state that the search began with, an element's lowest filling is that state's
route                          E (eV)         gap (eV)  moments (μB)
lowest of all                  -88211.3628    0.091     O |m| 0.00 to 0.57 Er +2.96,+2.96,+2.96,+2.96
each element's lowest filling  -88211.26769   0.041     O |m| 0.01 to 0.58 Er +2.96,+2.96,+2.96,+2.96
Our code's search              -88211.31465   0.073     O |m| 0.00 to 0.58 Er +2.96,+2.96,+2.96,+2.96
U-ramping                      not converged            none

Unlike fillings after relaxation of the cell and atoms in r²SCAN+U+D4, polymorph S5. The spin orders are calculated on filling 1
state                      atoms  volume (Å³ an atom)  space group  E (eV)        gap (eV)  moments (μB)
filling 1                  40     20.227               P1           -88213.37363  0.087     O |m| 0.00 to 0.57 Er +2.96,+2.96,+2.96,+2.96
filling 2 (stopped short)  40     19.784               P1           -88213.22707  0.027     O |m| 0.00 to 0.59 Er +2.96,+2.96,+2.96,+2.96

The primitive cell to which the supercells and wavevectors below refer, and its spins, polymorph S5
a =   6.2714  -0.0047  -0.0412  (Å; length 6.272)
b =  -0.0243   6.2863  -0.0635  (Å; length 6.287)
c =  -1.3424  -0.6734  20.5378  (Å; length 20.593)
element  fractional position   moment (μB)
O        0.8545 0.4495 0.3347  -0.56
O        0.6411 0.7432 0.4984  +0.57
O        0.2080 0.5010 0.4559  +0.57
O        0.3950 0.2088 0.2920  +0.57
O        0.1718 0.9528 0.5111  +0.57
O        0.2576 0.6886 0.3017  +0.57
O        0.8425 0.9662 0.2763  +0.56
O        0.7595 0.2274 0.4629  -0.57
Er       0.9643 0.7372 0.9391  +2.96
Er       0.5416 0.6929 0.0158  +2.96
Er       0.9809 0.1992 0.0164  +2.96
Er       0.5269 0.2314 0.9382  +2.96



Orders of polymorph S5 that are left out of that ranking and of the fit
supercell    spins                     above parallel (meV a primitive cell)  why
101/010/002  uuuuuddududuuuududduuudd  -539.209                               It lies far off the others' fit, as when an f shell's orbitals turn.

Heisenberg fit, E = −Σ J s·s′ over pairs of unit spins within 10.25 Å, polymorph S5: 32 orders, rms energy 233.984 meV, rms miss of an order that is left out 227.407 meV
pair   distance (Å)  pairs a cell  J (meV)         error (meV)
Er–Er  3.18–3.25     4             not determined
Er–Er  3.80–3.90     4             not determined
Er–Er  4.15–4.20     4             not determined
Er–Er  4.68–4.76     4             not determined
Er–Er  6.27–6.29     8             not determined
Er–Er  6.75–6.79     2             not determined
Er–Er  7.03–7.18     6             not determined
Er–Er  7.29–7.34     6             not determined
Er–Er  7.61–7.68     2             not determined
Er–Er  8.86–8.90     8             not determined
Er–Er  9.15–9.26     4             not determined
Er–Er  9.54–9.56     4             not determined
Er–Er  9.80–9.95     8             not determined
Er–Er  10.01–10.12   4             not determined
Er–O   6.23–6.37     5             not determined
Er–O   6.65–6.65     1             not determined
Er–O   7.05–7.22     4             not determined
Er–O   7.43–7.61     3             not determined
Er–O   7.67–7.86     7             not determined
Er–O   7.89–8.01     6             not determined
Er–O   8.13–8.26     2             not determined
Er–O   8.37–8.37     1             not determined
Er–O   8.58–8.70     5             not determined
Er–O   8.84–8.92     6             not determined
Er–O   9.05–9.24     11            not determined
Er–O   9.29–9.44     4             not determined
Er–O   9.50–9.69     10            not determined
Er–O   9.75–9.94     14            not determined
Er–O   9.97–10.13    10            not determined
Er–O   10.17–10.21   3             not determined
O–O    2.98–3.12     5             not determined
O–O    3.18–3.32     5             not determined
O–O    3.40–3.59     11            not determined
O–O    3.63–3.83     4             not determined
O–O    3.91–4.11     11            not determined
O–O    4.71–4.74     2             not determined
O–O    4.97–5.01     3             not determined
O–O    5.19–5.21     3             not determined
O–O    5.41–5.61     8             not determined
O–O    5.65–5.83     11            not determined
O–O    5.87–6.04     8             not determined
O–O    6.07–6.27     12            not determined
O–O    6.28–6.46     17            not determined
O–O    6.50–6.69     6             not determined
O–O    6.73–6.92     3             not determined
O–O    6.97–7.16     9             not determined
O–O    7.27–7.43     9             not determined
O–O    7.49–7.64     5             not determined
O–O    7.75–7.82     4             not determined
O–O    8.17–8.34     6             not determined
O–O    8.39–8.56     21            not determined
O–O    8.59–8.77     13            not determined
O–O    8.81–8.98     21            not determined
O–O    9.02–9.04     2             not determined
O–O    9.26–9.41     11            not determined
O–O    9.46–9.65     21            not determined
O–O    9.70–9.88     8             not determined
O–O    9.97–10.17    9             not determined
O–O    10.18–10.21   2             not determined
a spin had nearly vanished in some of the runs that this fit was given, which can distort the couplings




No Monte Carlo for polymorph S5, as the fit doesn't determine the couplings: it misses an order that is left out by over two fifths of the rms energy
range of the orders' energies, a spin, over k_B (K): 886
a spin had nearly vanished in some of the runs, so this range can include the cost of losing it, and not only that of turning spins

The lowest order after its own relaxation in r²SCAN+U+D4, polymorph S5. A supercell has its own k-mesh, so this energy doesn't compare with the primitive cell's
state         atoms  volume (Å³ an atom)  space group  E (eV)         gap (eV)  moments (μB)
lowest order  80     20.356               P1           -176426.80214  0.163     O |m| 0.00 to 0.57 Er -2.96,+2.96,+2.96,-2.96,-2.96,+2.96,+2.96,-2.96



Our DFT code, the run with spin–orbit coupling, polymorph S5. Fully relativistic potentials give this energy a zero of its own.
  R²SCAN+U gives a shell that isn't half full too little orbital moment, in an f shell by several times, so its orbital and total
  moments here are unreliable
Magnetization: |M| = 1.9935 μB,  M = (-1.9935, -0.0020, +0.0009) μB
E sigma→0 (E₀):  -176192.452591 eV
--- Hubbard shell moments (per corrected site; Tr N in electrons; μ in μ_B) ---
  shell 0 (Er): Tr N=10.9992  μ_S=(-2.9021, +0.0001, +0.0001)  μ_L=(-0.9780, +0.0019, +0.0027)  μ=(-3.8802, +0.0021, +0.0028)
  shell 1 (Er): Tr N=10.9991  μ_S=(+2.9022, -0.0002, -0.0001)  μ_L=(+0.9778, -0.0022, -0.0026)  μ=(+3.8800, -0.0023, -0.0027)
  shell 2 (Er): Tr N=10.9991  μ_S=(+2.9022, +0.0002, +0.0001)  μ_L=(+0.9777, +0.0025, +0.0031)  μ=(+3.8799, +0.0027, +0.0033)
  shell 3 (Er): Tr N=10.9990  μ_S=(-2.9023, -0.0002, -0.0001)  μ_L=(-0.9778, -0.0025, -0.0032)  μ=(-3.8801, -0.0026, -0.0033)
  shell 4 (Er): Tr N=10.9991  μ_S=(-2.9022, +0.0002, +0.0001)  μ_L=(-0.9778, +0.0022, +0.0027)  μ=(-3.8800, +0.0023, +0.0028)
  (the other shells' lines are left out)

Our DFT code, high-frequency dielectric tensor by linear response in HSE06, polymorph S5, and the hybrid's share of exact exchange
  2.406    0.009   -0.019
  0.009    2.377    0.010
 -0.019    0.010    2.391
3 / trace = 3 / 7.174 = 0.418
Our DFT code warned that the k-mesh looks too coarse for this response.

On the structure relaxed in r2SCAN+EpsX+D4, polymorph S5 (80 atoms, P1, 20.278 Å³ an atom). The gaps are between the points of a coarse k-mesh, and so are upper limits
method and order                E (eV)         gap (eV)  net moment (μB)  moments (μB)
r2SCAN+EpsX+D4, lowest order    -176335.53526  4.988     -4.0             O |m| 0.00 to 0.57 Er -2.98,+2.98,+2.98,-2.98,-2.98,+2.98,+2.98,-2.98
r2SCAN+EpsX+D4, parallel spins  -176332.95809  4.728     2.0              O |m| 0.00 to 0.57 Er +2.98,-0.99,-2.98,-2.98,+2.98,+2.98,-2.98,-2.98
HSE06+D4, lowest order          -176122.19296  1.566     2.0              O |m| 0.00 to 0.54 Er -2.96,+2.96,+2.96,-2.96,-2.96,+2.96,+2.96,-2.96
runs in which some moments turned over or changed size, to under a third, and which so ended in another state than they started in: that relaxation; the second row; the third row
runs in which an O₂ molecule lost its spin, a fault of convergence that leaves the energy too high and can make the gap far too small: that relaxation; the second row; the third row
runs in which an ion fell to a lower spin than it had in that relaxation, so that their energies don't compare spin orders: the second row
before its relaxations r²SCAN+U gave this order next to no gap, so these gaps come from the relaxations, from the exact exchange or from the coarse mesh


Our DFT code, HSE06+D4, polymorph S5: the lowest order once more, with slower mixing and whole bands filled, since none of the final hybrid runs ended in it. It is on the structure that r²SCAN+U+D4 relaxed, at 500 eV and on a 2×1×1 k-mesh
Crystal: 80 atoms, lattice volume = 1628.491 Å³
Magnetization: 0.0000 μB (328.0000 up, 328.0000 down)
Absolute magnetization: 56.8601 μB (∫|ρ↑−ρ↓|, with the PAW one-centre terms)
E sigma→0 (E₀):  -176122.648360 eV
gap on that mesh (eV): 1.568
element  moment in r²SCAN+U (μB)  in HSE06 (μB)
O        +0.57                    +0.57
O        +0.56                    +0.56
O        -0.56                    -0.56
O        +0.57                    +0.56
O        -0.56                    -0.56
O        +0.56                    +0.56
O        +0.56                    +0.56
O        -0.57                    -0.57
O        -0.56                    -0.56
O        -0.57                    -0.57
O        +0.57                    +0.57
O        +0.57                    +0.57
O        -0.57                    -0.56
O        -0.57                    -0.57
O        +0.56                    +0.56
O        -0.56                    -0.56
Er       -2.96                    -2.96
Er       +2.96                    +2.96
Er       +2.96                    +2.96
Er       -2.96                    -2.96
O        -0.57                    -0.57
O        -0.56                    -0.56
O        +0.56                    +0.56
O        -0.57                    -0.56
O        +0.56                    +0.56
O        -0.56                    -0.56
O        -0.56                    -0.56
O        +0.57                    +0.57
O        +0.56                    +0.56
O        +0.57                    +0.57
O        -0.57                    -0.57
O        -0.57                    -0.57
O        +0.57                    +0.56
O        +0.57                    +0.57
O        -0.56                    -0.56
O        +0.56                    +0.56
Er       -2.96                    -2.96
Er       +2.96                    +2.96
Er       +2.96                    +2.96
Er       -2.96                    -2.96
this energy is below that of the earlier row "HSE06+D4, lowest order", so either that run had converged to an excited state, or this structure suits HSE06+D4 better than that row's does

Starting structure, polymorph S6, as r²SCAN+rVV10 relaxed it
atoms  volume (Å³ an atom)
40     19.787

Our DFT code, linear response in r²SCAN+U, polymorph S6, in a first state, with U in = Er 4.0 eV, cell repeated 2×1×1
Crystal: 80 atoms, lattice volume = 1582.951 Å³
The response gave no U.

Our DFT code, linear response in r²SCAN+U, polymorph S6, in the lowest state of the search below, with U in = Er 4.0 eV, cell repeated 2×1×1
Crystal: 80 atoms, lattice volume = 1582.951 Å³
Er (atom 36 and its equivalents): n₀ = 10.9987, χ₀ = -0.0140 eV⁻¹, χ = -0.0139 eV⁻¹, U = 0.571 eV
Er (atom 37 and its equivalents): n₀ = 10.9982, χ₀ = -0.0140 eV⁻¹, χ = -0.0139 eV⁻¹, U = 0.563 eV
Er (atom 38 and its equivalents): n₀ = 10.9987, χ₀ = -0.0140 eV⁻¹, χ = -0.0139 eV⁻¹, U = 0.561 eV
Er (atom 39 and its equivalents): n₀ = 10.9980, χ₀ = -0.0139 eV⁻¹, χ = -0.0138 eV⁻¹, U = 0.559 eV

U by element, polymorph S6. The U used comes from the state before the last search, as the mean over that element's sites, and the last column is how far it moves when recalculated in that search's lowest state
element  U used (eV)  from                           change (eV)
Er       4.0          not calculated: a trial value  no usable value

Occupation-matrix control in r²SCAN+U, polymorph S6, Er with 11 electrons: 53 of 63 starts converged (its two orbital bases give 63 distinct high-spin fillings), and the lowest 10 are listed.
  
start                                                                         above lowest (eV an ion)  gap (eV)  moments (μB)
↑ x3 y3 z3 x(y2-z2) y(z2-x2) z(x2-y2) xyz, ↓ x3 z3 x(y2-z2) z(x2-y2)          0.0000                    0.08      O |m| 0.00 to 0.57 Er |m| 2.96 to 2.96
↑ x3 y3 z3 x(y2-z2) y(z2-x2) z(x2-y2) xyz, ↓ y3 z3 z(x2-y2) xyz               0.0050                    0.08      O |m| 0.00 to 0.58 Er |m| 2.96 to 2.96
↑ x3 y3 z3 x(y2-z2) y(z2-x2) z(x2-y2) xyz, ↓ x3 z3 x(y2-z2) y(z2-x2)          0.0130                    0.09      O |m| 0.00 to 0.58 Er |m| 2.96 to 2.96
↑ x3 y3 z3 x(y2-z2) y(z2-x2) z(x2-y2) xyz, ↓ x3 y3 z3 y(z2-x2)                0.0133                    0.08      O |m| 0.00 to 0.58 Er |m| 2.96 to 2.96
↑ z3 xz2 yz2 z(x2-y2) xyz x(x2-3y2) y(3x2-y2), ↓ xz2 yz2 z(x2-y2) y(3x2-y2)   0.0199                    0.08      O |m| 0.00 to 0.58 Er |m| 2.96 to 2.96
↑ z3 xz2 yz2 z(x2-y2) xyz x(x2-3y2) y(3x2-y2), ↓ yz2 xyz x(x2-3y2) y(3x2-y2)  0.0250                    0.10      O |m| 0.00 to 0.57 Er |m| 2.96 to 2.97
↑ z3 xz2 yz2 z(x2-y2) xyz x(x2-3y2) y(3x2-y2), ↓ z3 xz2 z(x2-y2) y(3x2-y2)    0.0303                    0.06      O |m| 0.00 to 0.58 Er |m| 2.96 to 2.96
↑ z3 xz2 yz2 z(x2-y2) xyz x(x2-3y2) y(3x2-y2), ↓ z3 xz2 z(x2-y2) xyz          0.1132                    0.08      O |m| 0.00 to 0.58 Er |m| 2.96 to 2.96
↑ z3 xz2 yz2 z(x2-y2) xyz x(x2-3y2) y(3x2-y2), ↓ z3 xz2 yz2 x(x2-3y2)         0.1132                    0.05      O |m| 0.01 to 0.58 Er |m| 2.96 to 2.96
↑ z3 xz2 yz2 z(x2-y2) xyz x(x2-3y2) y(3x2-y2), ↓ z3 xz2 yz2 z(x2-y2)          0.1141                    0.10      O |m| 0.00 to 0.57 Er |m| 2.96 to 2.96

The routes to the ground state at that U, polymorph S6. Each is named for its start, which the run is free to leave. The fillings tried have the nominal charge's count of electrons, or one within an electron of it. Where none of them beat the state that the search began with, an element's lowest filling is that state's
route                          E (eV)         gap (eV)  moments (μB)
lowest of all                  -88211.38691   0.084     O |m| 0.00 to 0.57 Er +2.96,+2.96,+2.96,+2.96
each element's lowest filling  -88211.32971   0.086     O |m| 0.00 to 0.58 Er +2.96,-2.96,-2.96,+2.96
Our code's search              -88210.84021   0.068     O |m| 0.01 to 0.58 Er +2.96,+2.96,+2.96,+2.96
U-ramping                      not converged            none

The state that goes on, after relaxation of the cell and atoms in r²SCAN+U+D4, polymorph S6
state      atoms  volume (Å³ an atom)  space group  E (eV)        gap (eV)  moments (μB)
filling 1  40     20.062               P1           -88213.36896  0.082     O |m| 0.00 to 0.57 Er +2.96,+2.96,+2.96,+2.96

The primitive cell to which the supercells and wavevectors below refer, and its spins, polymorph S6
a =   6.2685  -0.0246   0.0625  (Å; length 6.269)
b =  -0.0319   6.2983  -0.0788  (Å; length 6.299)
c =  -1.4567  -1.5195  20.3309  (Å; length 20.440)
element  fractional position   moment (μB)
O        0.0662 0.8065 0.6770  -0.57
O        0.7453 0.5074 0.5026  -0.56
O        0.6881 0.5647 0.7087  +0.56
O        0.3021 0.0742 0.5050  -0.57
O        0.2772 0.5826 0.5625  +0.57
O        0.6762 0.0634 0.6880  +0.57
O        0.1081 0.2671 0.7236  -0.57
O        0.8691 0.9642 0.5534  -0.57
Er       0.9680 0.6491 0.0707  +2.96
Er       0.3854 0.5879 0.9911  +2.96
Er       0.9460 0.0774 0.9927  +2.96
Er       0.4055 0.1597 0.0688  +2.96
